# Thermal conductivity of the lattice: ZnCr2CuI2Br8, polymorph F3

The nominal charges in ZnCr2CuI2Br8 are Zn +2, Cr +3, Cu +2, I -1 and Br -1.

Thermal conductivity of the lattice of polymorph F3, from three-phonon and isotope scattering in the learned potential (phono3py, relaxation times, with the terms between branches)
Polymorph F3 is an ensemble of orderings. The values are for ordering F3-15 (P1, 42 atoms), ordering F3-262 (P1, 42 atoms), ordering F3-566 (P1, 42 atoms) and ordering F3-1 (P1, 42 atoms), which stand for 46%, 31%, 15% and 8% of its weight at 300 K, each for itself and for any uncalculated orderings that are assigned to it. Its values are their averages with those weights, scaled to add up to one, at every temperature, and a spread is their weighted standard deviation. Each is a periodic ordering, so disorder within a crystal isn't included.
| T (K) | Mean over directions (W/(m K)) | Share from coherence between branches | Spread among orderings |
| --- | --- | --- | --- |
| 100 | 1.21 | 11% | 0.26 |
| 200 | 0.690 | 26% | 0.12 |
| 300 | 0.534 | 37% | 0.077 |
| 600 | 0.380 | 56% | 0.037 |
| 900 | 0.330 | 66% | 0.024 |

At 300 K, in W/(m K)
| Mean | Error bar | Along a in ordering F3-15 | Along b in ordering F3-15 | Along c in ordering F3-15 | Mean with 30 nm grains |
| --- | --- | --- | --- | --- | --- |
| 0.53 | ±0.12 | 0.670 | 0.437 | 0.551 | 0.405 |

Sources of the error bar of ordering F3-15, added in quadrature
| Source | Arithmetic | Change (W/(m K)) |
| --- | --- | --- |
| Mesh, carried on to an endless one | (0.487 − 0.463)/(∛(120/48) − 1) | 0.067 |
| Range of the constants | 0.451 − 0.463 | −0.012 |

Diffusivity κ/C and effusivity √(κC) of ordering F3-15, from the mean conductivity and the harmonic heat capacity
| T (K) | κ (W/(m K)) | C (MJ/(m³ K)) | Diffusivity (mm²/s) | Effusivity (W √s/(m² K)) |
| --- | --- | --- | --- | --- |
| 100 | 1.05 | 1.13 | 0.926 | 1090 |
| 300 | 0.487 | 1.48 | 0.328 | 850 |
| 600 | 0.357 | 1.53 | 0.233 | 740 |

The modes of ordering F3-15 at 300 K, with medians weighted by the heat carried as particles
| Median frequency (THz) | Speed (km/s) | Lifetime (ps) | Mean free path (nm) |
| --- | --- | --- | --- |
| 0.6 | 1.45 | 10 | 15 |

Anharmonicity of ordering F3-15
| T (K) | Width ÷ frequency, capped at 100%, mean by heat capacity | Heat capacity in overdamped modes | Anharmonic share of the rms force |
| --- | --- | --- | --- |
| 100 | 1.4% | 0.0% | 19% |
| 300 | 4.1% | 0.0% | 29% |
| 600 | 8.1% | 0.0% | 58% |

Limits and warnings
The bar is the mean's alone, and covers the mesh and the range of the third-order constants, but those constants weren't tested against DFT for ordering F3-15, ordering F3-262, ordering F3-566 or ordering F3-1. It doesn't cover the harmonic supercell's size, four-phonon scattering, the shift of frequencies with temperature or defects, which may matter more. The values along a, b and c understate the anisotropy: on the same mesh the principal values of ordering F3-15 at 300 K are 0.241, 0.484 and 0.736 W/(m K).
The error bar is the weighted mean of the orderings' own, which are 0.068 for ordering F3-15, 0.200 for ordering F3-262, 0.090 for ordering F3-566 and 0.167 for ordering F3-1.
The formula for the coherence counts beating within one layer, chain or molecular unit as flow, even where no force joins that unit to the next. So it can overstate the conductivity across weak bonds, and with it the mean, which the bar doesn't cover.
In ordering F3-262 a coarser mesh changes the value at 300 K by −11%, so it isn't converged to better than that.
The potential has no spins, so magnetic order, its heat capacity and its coupling to the lattice are left out.
In ordering F3-15 58% of the rms force at 600 K isn't harmonic, so its values at that temperature and above are rough.
For Zn in ordering F3-15 46% of the rms force isn't harmonic at 300 K, so that element's motion is rough from there.
In ordering F3-262 48% of the rms force at 600 K isn't harmonic, so its values at that temperature and above are rough.
For Zn in ordering F3-262 58% of the rms force isn't harmonic at 300 K, so that element's motion is rough from there.
In ordering F3-566 55% of the rms force at 600 K isn't harmonic, so its values at that temperature and above are rough.
For Zn in ordering F3-566 59% of the rms force isn't harmonic at 300 K, so that element's motion is rough from there.
In ordering F3-1 50% of the rms force at 600 K isn't harmonic, so its values at that temperature and above are rough.
For Zn in ordering F3-1 61% of the rms force isn't harmonic at 300 K, so that element's motion is rough from there.
No separate long-range electric term is added to the phonons, so the splitting of longitudinal from transverse optical modes is missing at Γ and rough near it.
The values are for a perfect crystal, and assume that the phase survives at each temperature.

Wall time and hardware
The test of anharmonicity, the third-order constants and phono3py's three runs, in the learned potential, for ordering F3-15 (42 atoms in the cell): 1,152 s on one H100 and 20 CPU cores, both shared with up to five other calculations.
The test of anharmonicity, the third-order constants and phono3py's three runs, in the learned potential, for ordering F3-262 (42 atoms in the cell): 1,355 s on one H100 and 20 CPU cores, both shared with up to five other calculations.
The test of anharmonicity, the third-order constants and phono3py's three runs, in the learned potential, for ordering F3-566 (42 atoms in the cell): 1,223 s on one H100 and 20 CPU cores, both shared with up to five other calculations.
The test of anharmonicity, the third-order constants and phono3py's three runs, in the learned potential, for ordering F3-1 (42 atoms in the cell): 1,290 s on one H100 and 20 CPU cores, both shared with up to five other calculations.


